# Local structure and the atoms' vibrations: Mg5Zn4O2F14, polymorph S87

The nominal charges in Mg5Zn4O2F14 are Mg +2, Zn +2, O -2 and F -1.

Local structure and the atoms' vibrations of polymorph S87: near contacts, from the learned potential's harmonic phonons
| Pair | Contacts in the primitive cell | Mean length (Å) | Static variance (Å²) | Thermal σ² at 20 K (Å²) | At 300 K | Range of lengths (Å) | Range of σ² at 300 K |
| --- | --- | --- | --- | --- | --- | --- | --- |
| Zn–O | 16 | 1.950 | 0.0010 | 0.0027 | 0.0037 | 1.918 to 2.014 | 0.0031 to 0.0047 |
| Mg–F | 60 | 1.996 | 0.0003 | 0.0040 | 0.0057 | 1.940 to 2.054 | 0.0045 to 0.0075 |
| Zn–F from 1.94 Å | 24 | 2.041 | 0.0032 | 0.0037 | 0.0073 | 1.937 to 2.169 | 0.0040 to 0.0224 |
| Zn–F from 2.56 Å | 1 | 2.559 | 0.0000 | 0.0075 | 0.0252 | 2.559 to 2.559 | 0.0252 to 0.0252 |

The atoms' vibrations in S87, where β is the reduced partition function ratio for a nominal isotope one unit heavier than the element's mean mass
| Element | Kinetic energy at 300 K (meV) | Mean force constant (N/m) | 1000 ln β per mass unit at 300 K | At 600 K |
| --- | --- | --- | --- | --- |
| O | 56.91 | 256 | 41.27 | 11.15 |
| F | 46.57 | 125 | 15.06 | 3.94 |
| Mg | 48.18 | 194 | 14.36 | 3.77 |
| Zn | 42.50 | 203 | 2.17 | 0.56 |

Limits and warnings
The motion is harmonic, so the peaks are symmetric. These values have no error bar of their own.
With the force constants interpolated between the supercell's own wave vectors, S87 has imaginary modes down to 0.40i THz, which are left out of any sum that meets them. At q = (13/24, 1/24, −1/4) in the conventional cell's reciprocal axes, interpolation gives 0.40i THz, and a supercell that holds that wave vector gives 0.94 THz. So that mode is an artefact of the interpolation. False softness tends to overstate the atoms' thermal motion, and makes other values that hang on the lowest modes less sure.
For Zn in S87 45% of the rms force isn't harmonic at 600 K, so that element's motion is rough from there.
No separate long-range electric term is added to the phonons, so the splitting of longitudinal from transverse optical modes is missing at Γ and rough near it.

Wall time and hardware
The phonons, the pair distributions and the neutron spectra together, in the learned potential, for S87 (50 atoms in the cell): 90 s on one H100 and 20 CPU cores, both shared with up to five other calculations.
